# A search for the first decomposition for F1-1: Cd5Bi6PbO18F6

Its self-consistent runs, the preliminary ones and those for corrections included. Energies and band edges depend on the cutoff and k-points, and different programs and functionals share no zero
| Program | Functional | Cutoff (eV) | Cell | Å³/atom | k-points | Energy (eV) | Pressure (GPa) | Largest force (eV/Å) |
| --- | --- | --- | --- | --- | --- | --- | --- | --- |
| VASP | r2scan+rvv10 (spin) | 500 | O8 | 12.975 | 12 | −45.84282 |  | 0.6843 |
| VASP | r2scan+rvv10 (spin) | 600 | O8 | 16.455 | 12 | −46.56322 | 0.073 | 0.0369 |
| VASP | r2scan+rvv10 (spin) | 600 | O8 | 16.382 | 9 | −46.56355 | 0.006 | 0.0039 |
| VASP | r2scan+rvv10 | 500 | O8 | 16.382 | 9 | −40.87446 |  | 0.2180 |
| VASP | r2scan+rvv10 (spin) | 500 | O8 | 16.382 | 9 | −46.54379 |  | 0.1064 |
| VASP | r2scan+rvv10 (spin) | 500 | O8 | 16.382 | 9 | −46.54180 |  | 0.0977 |
| VASP | r2scan+rvv10 (spin) | 500 | O16 | 16.382 | 9 | −93.07049 |  | 0.0945 |
| VASP | r2scan+rvv10 (spin) | 500 | O16 | 16.382 | 10 | −93.08611 |  | 0.0902 |
| VASP | r2scan+rvv10 (spin) | 600 | O8 | 16.382 | 26 | −46.56329 | −0.103 | 0.0045 |
| VASP | r2scan+rvv10 (spin) | 500 | O8 | 12.975 | 24 | −45.84319 |  | 0.6848 |
| VASP | r2scan+rvv10 (spin) | 500 | O8 | 12.975 | 24 | −46.15198 |  | 0.6853 |
| VASP | r2scan+rvv10 (spin) | 500 | O16 | 12.975 | 22 | −92.15458 |  | 0.7489 |
| VASP | r2scan+rvv10 (spin) | 500 | Cd1F2 | 12.960 | 10 | −32.92834 |  | 0.0000 |
| VASP | r2scan+rvv10 | 600 | Cd1F2 | 12.898 | 8 | −32.92196 | −0.013 | 0.0000 |
| VASP | r2scan+rvv10 | 600 | Cd1F2 | 12.898 | 29 | −32.92253 | −0.048 | 0.0000 |
| VASP | r2scan+rvv10 (spin) | 500 | Cd8Bi4O18 | 13.874 | 7 | −528.67373 |  | 0.1068 |
| VASP | r2scan+rvv10 | 600 | Cd8Bi4O18 | 13.716 | 7 | −528.70293 | 0.042 | 0.0163 |
| VASP | r2scan+rvv10 (spin) | 500 | Cd8Bi4O18 | 13.716 | 10 | −528.70824 |  | 0.0151 |
| VASP | r2scan+rvv10 | 500 | Cd8Bi4O18 | 13.716 | 10 | −528.70824 |  | 0.0203 |
| VASP | r2scan+rvv10 | 600 | Cd8Bi4O18 | 13.716 | 19 | −528.70609 | −0.034 | 0.0227 |
| VASP | r2scan+rvv10 (spin) | 500 | Bi2O2F2 | 14.461 | 12 | −144.91643 |  | 0.0458 |
| VASP | r2scan+rvv10 | 600 | Bi2O2F2 | 14.320 | 9 | −144.91091 | −0.011 | 0.0057 |
| VASP | r2scan+rvv10 | 600 | Bi2O2F2 | 14.320 | 32 | −144.91186 | −0.003 | 0.0089 |
| VASP | r2scan+rvv10 (spin) | 500 | Cd4Pb2O8 | 13.456 | 12 | −253.37086 |  | 0.0620 |
| VASP | r2scan+rvv10 | 600 | Cd4Pb2O8 | 13.269 | 12 | −253.37929 | −0.004 | 0.0050 |
| VASP | r2scan+rvv10 | 600 | Cd4Pb2O8 | 13.269 | 38 | −253.39250 | 0.039 | 0.0064 |
| VASP | r2scan+rvv10 | 600 | Cd4Pb2O8 | 13.269 | 32 | −253.39234 | 0.037 | 0.0064 |
| VASP | r2scan+rvv10 (spin) | 500 | Bi4O8 | 14.273 | 13 | −291.53977 |  | 0.0585 |
| VASP | r2scan+rvv10 | 600 | Bi4O8 | 14.048 | 10 | −291.56081 | −0.161 | 0.0172 |
| VASP | r2scan+rvv10 | 600 | Bi4O8 | 14.048 | 37 | −291.56283 | −0.107 | 0.0153 |
| VASP | r2scan+rvv10 (spin) | 500 | Cd3Bi6O18 | 13.919 | 6 | −538.18444 |  | 0.1324 |
| VASP | r2scan+rvv10 | 600 | Cd3Bi6O18 | 13.756 | 6 | −538.27216 | 0.044 | 0.0110 |
| VASP | r2scan+rvv10 | 600 | Cd3Bi6O18 | 13.756 | 14 | −538.29687 | 0.029 | 0.0177 |
| VASP | r2scan+rvv10 (spin) | 500 | Cd2Pb2O6 | 14.100 | 10 | −196.86255 |  | 0.1020 |
| VASP | r2scan+rvv10 | 600 | Cd2Pb2O6 | 13.859 | 10 | −196.89044 | −0.003 | 0.0139 |
| VASP | r2scan+rvv10 | 600 | Cd2Pb2O6 | 13.859 | 36 | −196.89667 | 0.038 | 0.0151 |
| VASP | r2scan+rvv10 | 600 | Cd2Pb2O6 | 13.859 | 30 | −196.89618 | 0.035 | 0.0151 |
| VASP | r2scan+rvv10 (spin) | 500 | Cd1O1 | 13.003 | 16 | −28.12849 |  | 0.0000 |
| VASP | r2scan+rvv10 | 600 | Cd1O1 | 12.897 | 35 | −28.12960 | −0.056 | 0.0000 |
| VASP | r2scan+rvv10 (spin) | 500 | Cd1O1 | 12.897 | 29 | −28.13166 |  | 0.0000 |
| VASP | r2scan+rvv10 | 500 | Cd1O1 | 12.897 | 29 | −28.13166 |  | 0.0000 |
| VASP | r2scan+rvv10 | 600 | Cd1O1 | 12.897 | 145 | −28.12978 | −0.031 | 0.0000 |
